# A search for hops corrected by DFT for F3-1: Na4MnSiPt2Pb4CSeF36

Its self-consistent runs
| Program | Functional | Cutoff (eV) | Cell | Å³/atom | k-points | Energy (eV) | Pressure (GPa) | Largest force (eV/Å) |
| --- | --- | --- | --- | --- | --- | --- | --- | --- |
| VASP | r2scan+rvv10 (spin, charge +1) | 600 | Na5Pb4Mn1Pt2Si1C1Se1F36 | 13.639 | 1 | −616.93451 | −2.290 | 2.5201 |
| VASP | r2scan+rvv10 (spin, charge +1) | 600 | Na5Pb4Mn1Pt2Si1C1Se1F36 | 13.639 | 1 | −617.62121 | −1.988 | 2.3754 |
| VASP | r2scan+rvv10 (spin, charge +1) | 600 | Na5Pb4Mn1Pt2Si1C1Se1F36 | 13.639 | 1 | −618.15744 | −1.169 | 0.9470 |
| VASP | r2scan+rvv10 (spin, charge +1) | 600 | Na5Pb4Mn1Pt2Si1C1Se1F36 | 13.639 | 1 | −618.07711 | −1.255 | 1.7532 |
| VASP | r2scan+rvv10 (spin, charge +1) | 600 | Na5Pb4Mn1Pt2Si1C1Se1F36 | 13.639 | 1 | −618.23686 | −1.610 | 0.5286 |
| VASP | r2scan+rvv10 (spin, charge +1) | 600 | Na5Pb4Mn1Pt2Si1C1Se1F36 | 13.639 | 1 | −618.24308 | −1.523 | 1.0600 |
| VASP | r2scan+rvv10 (spin, charge +1) | 600 | Na5Pb4Mn1Pt2Si1C1Se1F36 | 13.639 | 1 | −618.26691 | −1.454 | 0.3066 |
| VASP | r2scan+rvv10 (spin, charge +1) | 600 | Na5Pb4Mn1Pt2Si1C1Se1F36 | 13.639 | 1 | −616.96719 | −2.149 | 2.4758 |
| VASP | r2scan+rvv10 (spin, charge +1) | 600 | Na5Pb4Mn1Pt2Si1C1Se1F36 | 13.639 | 1 | −617.97518 | −1.940 | 1.6533 |
| VASP | r2scan+rvv10 (spin, charge +1) | 600 | Na5Pb4Mn1Pt2Si1C1Se1F36 | 13.639 | 1 | −618.10536 | −0.941 | 2.3594 |
| VASP | r2scan+rvv10 (spin, charge +1) | 600 | Na5Pb4Mn1Pt2Si1C1Se1F36 | 13.639 | 1 | −618.26919 | −1.401 | 0.8086 |
| VASP | r2scan+rvv10 (spin, charge +1) | 600 | Na5Pb4Mn1Pt2Si1C1Se1F36 | 13.639 | 1 | −618.27778 | −1.606 | 0.6140 |
| VASP | r2scan+rvv10 (spin, charge +1) | 600 | Na5Pb4Mn1Pt2Si1C1Se1F36 | 13.639 | 1 | −618.31502 | −1.512 | 0.1797 |
| VASP | r2scan+rvv10 (spin, charge +1) | 600 | Na5Pb4Mn1Pt2Si1C1Se1F36 | 13.639 | 1 | −616.84266 | −2.381 | 2.3219 |
| VASP | r2scan+rvv10 (spin, charge +1) | 600 | Na5Pb4Mn1Pt2Si1C1Se1F36 | 13.639 | 1 | −617.81322 | −1.937 | 1.7384 |
| VASP | r2scan+rvv10 (spin, charge +1) | 600 | Na5Pb4Mn1Pt2Si1C1Se1F36 | 13.639 | 1 | −617.90123 | −0.813 | 2.8310 |
| VASP | r2scan+rvv10 (spin, charge +1) | 600 | Na5Pb4Mn1Pt2Si1C1Se1F36 | 13.639 | 1 | −618.07674 | −1.531 | 1.4064 |
| VASP | r2scan+rvv10 (spin, charge +1) | 600 | Na5Pb4Mn1Pt2Si1C1Se1F36 | 13.639 | 1 | −618.09382 | −1.756 | 0.8800 |
| VASP | r2scan+rvv10 (spin, charge +1) | 600 | Na5Pb4Mn1Pt2Si1C1Se1F36 | 13.639 | 1 | −618.15011 | −1.586 | 0.1614 |
| VASP | r2scan+rvv10 (spin, charge +1) | 600 | Na5Pb4Mn1Pt2Si1C1Se1F36 | 13.639 | 1 | −618.18824 | −2.022 | 0.4966 |
| VASP | r2scan+rvv10 (spin, charge +1) | 600 | Na5Pb4Mn1Pt2Si1C1Se1F36 | 13.639 | 1 | −618.24499 | −1.114 | 0.6029 |
| VASP | r2scan+rvv10 (spin, charge +1) | 600 | Na5Pb4Mn1Pt2Si1C1Se1F36 | 13.639 | 1 | −618.26896 | −1.298 | 0.1626 |
| VASP | r2scan+rvv10 (spin, charge +1) | 600 | Na5Pb4Mn1Pt2Si1C1Se1F36 | 13.639 | 1 | −616.86830 | −1.638 | 0.5624 |
| VASP | r2scan+rvv10 (spin, charge +1) | 600 | Na5Pb4Mn1Pt2Si1C1Se1F36 | 13.639 | 1 | −615.81211 | −0.735 | 0.1977 |
| VASP | r2scan+rvv10 (spin, charge +1) | 600 | Na5Pb4Mn1Pt2Si1C1Se1F36 | 13.639 | 1 | −617.02855 | −0.687 | 0.2463 |
| VASP | r2scan+rvv10 (spin, charge +1) | 600 | Na5Pb4Mn1Pt2Si1C1Se1F36 | 13.639 | 1 | −615.82711 | −1.854 | 2.4141 |
| VASP | r2scan+rvv10 (spin, charge +1) | 600 | Na5Pb4Mn1Pt2Si1C1Se1F36 | 13.639 | 1 | −616.92560 | −1.396 | 1.5812 |
| VASP | r2scan+rvv10 (spin, charge +1) | 600 | Na5Pb4Mn1Pt2Si1C1Se1F36 | 13.639 | 1 | −616.95198 | −0.123 | 3.0480 |
| VASP | r2scan+rvv10 (spin, charge +1) | 600 | Na5Pb4Mn1Pt2Si1C1Se1F36 | 13.639 | 1 | −617.19060 | −0.765 | 1.2851 |
| VASP | r2scan+rvv10 (spin, charge +1) | 600 | Na5Pb4Mn1Pt2Si1C1Se1F36 | 13.639 | 1 | −617.20125 | −1.030 | 1.3456 |
| VASP | r2scan+rvv10 (spin, charge +1) | 600 | Na5Pb4Mn1Pt2Si1C1Se1F36 | 13.639 | 1 | −617.25967 | −0.962 | 0.2384 |
| VASP | r2scan+rvv10 (spin, charge +1) | 600 | Na5Pb4Mn1Pt2Si1C1Se1F36 | 13.639 | 1 | −617.26291 | −0.937 | 0.2621 |
| VASP | r2scan+rvv10 (spin, charge +1) | 600 | Na5Pb4Mn1Pt2Si1C1Se1F36 | 13.639 | 1 | −616.58232 | −1.593 | 1.5432 |
| VASP | r2scan+rvv10 (spin, charge +1) | 600 | Na5Pb4Mn1Pt2Si1C1Se1F36 | 13.639 | 1 | −616.73127 | −0.452 | 0.4365 |
| VASP | r2scan+rvv10 (spin, charge +1) | 600 | Na5Pb4Mn1Pt2Si1C1Se1F36 | 13.639 | 1 | −616.74661 | −0.657 | 0.2147 |
| VASP | r2scan+rvv10 (spin, charge +1) | 600 | Na5Pb4Mn1Pt2Si1C1Se1F36 | 13.639 | 1 | −616.75691 | −0.645 | 0.2242 |
